# Valence photoemission: NaCuAgAuO2, polymorph F1 (part 1 of 2)

The nominal charges in NaCuAgAuO2 are Na +1, Cu +1, Ag +1, Au +1 and O -2.

An X-ray ejects a valence electron from close to a nucleus, where its orbital is much as in the free atom. So the spectrum is the density of filled states, with each element's s, p, d and f parts weighted by that atomic shell's cross-section: I(E) = Σ (σ/s) × D(E), with s the share that is explained below. The weights fall at different rates as the photons harden, so two photon energies tell the orbitals apart.

The states are from r²SCAN, at a cutoff of 500 eV, on the structure that r²SCAN+rVV10 relaxed, and are repeated in LAK, a meta-GGA of another design, for an error bar. Their energies are Kohn–Sham levels, which put localised bands at too small a binding energy. Spin–orbit splitting, satellites, lifetimes and the angle of emission are left out. Spectra are broadened to 0.6 eV at half height.

A cross-section is for a whole electron, while D(E) counts only the part of each state that lies inside the atoms' spheres. So each cross-section is divided by the share of the free atom's orbital that lies inside the same sphere. That is rough where the share is small, as for a cation's empty outer shells.

Nothing bound by more than 34 eV is shown.

Orderings of polymorph F1: F1-1, P21/m, 24 atoms, standing for orderings with 85% of the polymorph's weight at 300 K; F1-19, P1, 48 atoms, standing for orderings with 13% of the polymorph's weight at 300 K. Taken as metals: NaCuAgAuO2, AgAu.

Spins in F1-1 are parallel (ferromagnetic), as relaxed, which need not be the lowest order; in F1-19 are parallel (ferromagnetic), as relaxed, which need not be the lowest order. No phase here has a Hubbard U.

For reference, NaCuO2 and AgAu are relaxed in the same way and put through the same calculation. They made up the lowest mixture of competing phases at 0 K in the learned potential of the structure search. DFT may favour another mixture, so a sample that split could hold other phases, with other spectra.

The cross-sections are calculated for free atoms in their ground configurations, in the Hartree–Fock–Slater model, without relativity. For each electron of a shell l they are σ = (4π²αω/3)[l R(l − 1)² + (l + 1) R(l + 1)²]/(2l + 1), with R the radial dipole integral to the continuum. Each orbital is given the cross-section of the element's outermost shell of that kind. Where the filled s or p shell beneath is in the valence too, states within 6 eV of that deep band's peak are given the deep shell's cross-section instead. A d or f part with no such shell in the valence is mostly the neighbours' tails, and gets no weight.

| Shell | Level in the free atom (eV) | Barns per electron at 1.5 keV | Barns per electron at 6 keV | Radius set for the sphere (Å) | Share inside it |
| --- | --- | --- | --- | --- | --- |
| O 2s | -29.2 | 934 | 18.3 | 0.85 | 0.85 |
| O 2p | -14.2 | 63.5 | 0.31 | 0.85 | 0.778 |
| Na 3s | -5.1 | 85.5 | 2.13 | 1.45 | 0.228 |
| Na 3p | -3.0 | 5.25 | 0.0344 | 1.45 | 0.0663 |
| Na 2p | -36.3 | 423 | 2.74 | 1.45 | 0.999 |
| Cu 4s | -6.9 | 288 | 15.4 | 1.32 | 0.382 |
| Cu 4p | -3.4 | 62.2 | 1.28 | 1.32 | 0.0978 |
| Cu 3d | -10.2 | 784 | 3.57 | 1.32 | 0.975 |
| Ag 5s | -6.4 | 271 | 18.3 | 1.45 | 0.375 |
| Ag 5p | -3.3 | 85 | 3.48 | 1.45 | 0.101 |
| Ag 4d | -12.7 | 2100 | 24.3 | 1.45 | 0.969 |
| Au 6s | -6.5 | 273 | 21.2 | 1.36 | 0.304 |
| Au 6p | -3.3 | 84.4 | 5.98 | 1.36 | 0.0732 |
| Au 5d | -12.6 | 2590 | 94.9 | 1.36 | 0.938 |

## NaCuAgAuO2, polymorph F1, ordering F1-1

In r²SCAN, on a 13×6×2 mesh, the Fermi level is at 5.4382 eV. The settings and the last cycles are below, and then, as a sample of VASP's projections, those of the highest filled band of spin up at the first k-point. The atoms are 8 O, 4 Na, 4 Cu, 4 Ag, 4 Au, in that order.

```
ENCUT = 500
ISMEAR = 0
SIGMA = 0.1
ISPIN = 2
METAGGA = R2SCAN
LORBIT = 1
RWIGS = 0.85 1.45 1.32 1.45 1.36

       N       E                     dE             d eps       ncg     rms          rms(c)
DAV:  20    -0.400534704330E+03    0.64091E-04   -0.25083E-04 51064   0.465E-01    0.275E-02
DAV:  21    -0.400534711064E+03   -0.67342E-05   -0.38762E-05 28192   0.101E-01
   1 F= -.40053471E+03 E0= -.40052268E+03  d E =-.240603E-01  mag=     1.4409

band   153 # energy    4.58069585 # occ.  1.00000000
ion      s     py     pz     px    dxy    dyz    dz2    dxz  x2-y2  fy3x2   fxyz   fyz2    fz3   fxz2   fzx2    fx3    tot
    1  0.000  0.000  0.002  0.000  0.000  0.000  0.000  0.000  0.000  0.000  0.000  0.000  0.000  0.000  0.000  0.000  0.002
    2  0.000  0.000  0.000  0.000  0.000  0.000  0.000  0.000  0.000  0.000  0.000  0.000  0.000  0.000  0.000  0.000  0.000
    3  0.000  0.000  0.000  0.000  0.000  0.000  0.000  0.000  0.000  0.000  0.000  0.000  0.000  0.000  0.000  0.000  0.000
    4  0.000  0.000  0.002  0.000  0.000  0.000  0.000  0.000  0.000  0.000  0.000  0.000  0.000  0.000  0.000  0.000  0.002
    5  0.000  0.000  0.000  0.000  0.000  0.000  0.000  0.000  0.000  0.000  0.000  0.000  0.000  0.000  0.000  0.000  0.000
    6  0.000  0.000  0.000  0.000  0.000  0.000  0.000  0.000  0.000  0.000  0.000  0.000  0.000  0.000  0.000  0.000  0.000
    7  0.000  0.000  0.000  0.000  0.000  0.000  0.000  0.000  0.000  0.000  0.000  0.000  0.000  0.000  0.000  0.000  0.000
    8  0.000  0.000  0.000  0.000  0.000  0.000  0.000  0.000  0.000  0.000  0.000  0.000  0.000  0.000  0.000  0.000  0.000
    9  0.000  0.000  0.000  0.000  0.000  0.000  0.000  0.000  0.000  0.000  0.000  0.000  0.000  0.000  0.000  0.000  0.000
   10  0.000  0.000  0.000  0.000  0.000  0.000  0.000  0.000  0.000  0.000  0.000  0.000  0.000  0.000  0.000  0.000  0.000
   11  0.000  0.000  0.000  0.000  0.000  0.000  0.000  0.000  0.000  0.000  0.000  0.000  0.000  0.000  0.000  0.000  0.000
   12  0.000  0.000  0.000  0.000  0.000  0.000  0.000  0.000  0.000  0.000  0.000  0.000  0.000  0.000  0.000  0.000  0.000
   13  0.000  0.000  0.000  0.000  0.000  0.000  0.000  0.003  0.000  0.000  0.000  0.000  0.000  0.000  0.000  0.000  0.003
   14  0.000  0.000  0.000  0.000  0.000  0.000  0.000  0.000  0.000  0.000  0.000  0.000  0.000  0.000  0.000  0.000  0.000
   15  0.000  0.000  0.000  0.000  0.000  0.000  0.000  0.003  0.000  0.000  0.000  0.000  0.000  0.000  0.000  0.000  0.003
   16  0.000  0.000  0.000  0.000  0.000  0.000  0.000  0.000  0.000  0.000  0.000  0.000  0.000  0.000  0.000  0.000  0.000
   17  0.017  0.000  0.003  0.000  0.000  0.000  0.019  0.001  0.025  0.000  0.000  0.000  0.000  0.000  0.000  0.000  0.064
   18  0.017  0.000  0.003  0.000  0.000  0.000  0.019  0.001  0.025  0.000  0.000  0.000  0.000  0.000  0.000  0.000  0.064
   19  0.022  0.000  0.004  0.000  0.000  0.000  0.010  0.000  0.023  0.000  0.000  0.000  0.000  0.000  0.000  0.000  0.059
   20  0.022  0.000  0.004  0.000  0.000  0.000  0.010  0.000  0.023  0.000  0.000  0.000  0.000  0.000  0.000  0.000  0.059
   21  0.018  0.000  0.006  0.027  0.000  0.000  0.021  0.000  0.045  0.000  0.000  0.000  0.000  0.000  0.000  0.000  0.116
   22  0.018  0.000  0.006  0.027  0.000  0.000  0.021  0.000  0.045  0.000  0.000  0.000  0.000  0.000  0.000  0.000  0.116
   23  0.017  0.000  0.003  0.024  0.000  0.000  0.022  0.000  0.044  0.000  0.000  0.000  0.000  0.000  0.000  0.000  0.110
   24  0.017  0.000  0.003  0.024  0.000  0.000  0.022  0.000  0.044  0.000  0.000  0.000  0.000  0.000  0.000  0.000  0.110
tot    0.148  0.000  0.035  0.103  0.000  0.000  0.144  0.007  0.271  0.000  0.000  0.000  0.000  0.000  0.001  0.001  0.709
```

In LAK, on a 13×6×2 mesh, the Fermi level is at 5.7991 eV. The settings and the last cycles are below, and then, as a sample of VASP's projections, those of the highest filled band of spin up at the first k-point. The atoms are 8 O, 4 Na, 4 Cu, 4 Ag, 4 Au, in that order.

```
ENCUT = 500
ISMEAR = 0
SIGMA = 0.1
ISPIN = 2
METAGGA = LAK
LORBIT = 1
RWIGS = 0.85 1.45 1.32 1.45 1.36

       N       E                     dE             d eps       ncg     rms          rms(c)
DAV:  19     0.327749457974E+03    0.36320E-04   -0.12521E-04 47728   0.182E-01    0.389E-02
DAV:  20     0.327749462095E+03    0.41203E-05   -0.35435E-05 28704   0.110E-01
   1 F= 0.32774946E+03 E0= 0.32775932E+03  d E =-.197243E-01  mag=     1.4974

band   153 # energy    4.91106216 # occ.  1.00000000
ion      s     py     pz     px    dxy    dyz    dz2    dxz  x2-y2  fy3x2   fxyz   fyz2    fz3   fxz2   fzx2    fx3    tot
    1  0.000  0.000  0.003  0.000  0.000  0.000  0.000  0.000  0.000  0.000  0.000  0.000  0.000  0.000  0.000  0.000  0.003
    2  0.000  0.000  0.000  0.000  0.000  0.000  0.000  0.000  0.000  0.000  0.000  0.000  0.000  0.000  0.000  0.000  0.000
    3  0.000  0.000  0.000  0.000  0.000  0.000  0.000  0.000  0.000  0.000  0.000  0.000  0.000  0.000  0.000  0.000  0.000
    4  0.000  0.000  0.003  0.000  0.000  0.000  0.000  0.000  0.000  0.000  0.000  0.000  0.000  0.000  0.000  0.000  0.003
    5  0.000  0.000  0.000  0.000  0.000  0.000  0.000  0.000  0.000  0.000  0.000  0.000  0.000  0.000  0.000  0.000  0.000
    6  0.000  0.000  0.000  0.000  0.000  0.000  0.000  0.000  0.000  0.000  0.000  0.000  0.000  0.000  0.000  0.000  0.000
    7  0.000  0.000  0.000  0.000  0.000  0.000  0.000  0.000  0.000  0.000  0.000  0.000  0.000  0.000  0.000  0.000  0.000
    8  0.000  0.000  0.000  0.000  0.000  0.000  0.000  0.000  0.000  0.000  0.000  0.000  0.000  0.000  0.000  0.000  0.000
    9  0.000  0.000  0.000  0.000  0.000  0.000  0.000  0.000  0.000  0.000  0.000  0.000  0.000  0.000  0.000  0.000  0.000
   10  0.000  0.000  0.000  0.000  0.000  0.000  0.000  0.000  0.000  0.000  0.000  0.000  0.000  0.000  0.000  0.000  0.000
   11  0.000  0.000  0.000  0.000  0.000  0.000  0.000  0.000  0.000  0.000  0.000  0.000  0.000  0.000  0.000  0.000  0.000
   12  0.000  0.000  0.000  0.000  0.000  0.000  0.000  0.000  0.000  0.000  0.000  0.000  0.000  0.000  0.000  0.000  0.000
   13  0.000  0.000  0.000  0.000  0.000  0.000  0.000  0.002  0.000  0.000  0.000  0.000  0.000  0.000  0.000  0.000  0.002
   14  0.000  0.000  0.000  0.000  0.000  0.000  0.000  0.000  0.000  0.000  0.000  0.000  0.000  0.000  0.000  0.000  0.000
   15  0.000  0.000  0.000  0.000  0.000  0.000  0.000  0.002  0.000  0.000  0.000  0.000  0.000  0.000  0.000  0.000  0.002
   16  0.000  0.000  0.000  0.000  0.000  0.000  0.000  0.000  0.000  0.000  0.000  0.000  0.000  0.000  0.000  0.000  0.000
   17  0.013  0.000  0.002  0.000  0.000  0.000  0.019  0.001  0.020  0.000  0.000  0.000  0.000  0.000  0.000  0.000  0.055
   18  0.013  0.000  0.002  0.000  0.000  0.000  0.019  0.001  0.020  0.000  0.000  0.000  0.000  0.000  0.000  0.000  0.055
   19  0.025  0.000  0.005  0.000  0.000  0.000  0.005  0.001  0.019  0.000  0.000  0.000  0.000  0.000  0.000  0.000  0.055
   20  0.025  0.000  0.005  0.000  0.000  0.000  0.005  0.001  0.019  0.000  0.000  0.000  0.000  0.000  0.000  0.000  0.055
   21  0.023  0.000  0.007  0.027  0.000  0.000  0.019  0.000  0.045  0.000  0.000  0.000  0.000  0.000  0.000  0.000  0.121
   22  0.023  0.000  0.007  0.027  0.000  0.000  0.019  0.000  0.045  0.000  0.000  0.000  0.000  0.000  0.000  0.000  0.121
   23  0.020  0.000  0.001  0.024  0.000  0.000  0.022  0.000  0.044  0.000  0.000  0.000  0.000  0.000  0.000  0.000  0.111
   24  0.020  0.000  0.001  0.024  0.000  0.000  0.022  0.000  0.044  0.000  0.000  0.000  0.000  0.000  0.000  0.000  0.111
tot    0.162  0.000  0.037  0.102  0.000  0.000  0.131  0.008  0.256  0.000  0.000  0.000  0.000  0.000  0.001  0.001  0.698
```

The filled states of r²SCAN, per eV and atom, summed from VASP's projections with a Gaussian of standard deviation 0.15 eV, and the two spectra in barns per eV and atom, are below. Rows with next to no filled states are left out.

| Binding energy (eV) | O s | O p | Na s | Na p | Na d | Cu s | Cu p | Cu d | Cu f | Ag s | Ag p | Ag d | Au s | Au p | Au d | At 1.5 keV | At 6 keV |
| --- | --- | --- | --- | --- | --- | --- | --- | --- | --- | --- | --- | --- | --- | --- | --- | --- | --- |
| -0.4 | 0.000 | 0.000 | 0.000 | 0.000 | 0.000 | 0.000 | 0.000 | 0.000 | 0.000 | 0.000 | 0.000 | 0.000 | 0.000 | 0.000 | 0.000 | 8.18 | 0.194 |
| -0.2 | 0.000 | 0.006 | 0.000 | 0.000 | 0.000 | 0.000 | 0.000 | 0.006 | 0.000 | 0.001 | 0.001 | 0.001 | 0.001 | 0.001 | 0.001 | 28.9 | 0.692 |
| 0.0 | 0.001 | 0.027 | 0.001 | 0.001 | 0.001 | 0.000 | 0.000 | 0.028 | 0.000 | 0.002 | 0.002 | 0.005 | 0.002 | 0.002 | 0.006 | 67.1 | 1.67 |
| 0.2 | 0.002 | 0.047 | 0.001 | 0.002 | 0.001 | 0.000 | 0.000 | 0.048 | 0.000 | 0.005 | 0.004 | 0.011 | 0.006 | 0.005 | 0.016 | 107 | 2.82 |
| 0.4 | 0.002 | 0.038 | 0.001 | 0.002 | 0.001 | 0.000 | 0.000 | 0.039 | 0.000 | 0.005 | 0.004 | 0.012 | 0.007 | 0.006 | 0.019 | 129 | 3.58 |
| 0.6 | 0.001 | 0.022 | 0.001 | 0.001 | 0.000 | 0.000 | 0.000 | 0.022 | 0.000 | 0.004 | 0.004 | 0.013 | 0.006 | 0.006 | 0.021 | 145 | 3.98 |
| 0.8 | 0.000 | 0.041 | 0.000 | 0.001 | 0.001 | 0.001 | 0.000 | 0.038 | 0.000 | 0.005 | 0.005 | 0.020 | 0.008 | 0.007 | 0.022 | 179 | 4.3 |
| 1.0 | 0.000 | 0.111 | 0.001 | 0.002 | 0.002 | 0.002 | 0.001 | 0.109 | 0.000 | 0.004 | 0.006 | 0.027 | 0.007 | 0.005 | 0.019 | 237 | 4.61 |
| 1.2 | 0.000 | 0.183 | 0.001 | 0.003 | 0.003 | 0.003 | 0.001 | 0.186 | 0.001 | 0.005 | 0.006 | 0.034 | 0.006 | 0.004 | 0.019 | 306 | 5.15 |
| 1.4 | 0.000 | 0.192 | 0.002 | 0.004 | 0.003 | 0.004 | 0.002 | 0.198 | 0.002 | 0.007 | 0.007 | 0.048 | 0.005 | 0.003 | 0.024 | 377 | 6.26 |
| 1.6 | 0.000 | 0.189 | 0.002 | 0.003 | 0.003 | 0.006 | 0.003 | 0.191 | 0.003 | 0.009 | 0.007 | 0.069 | 0.006 | 0.003 | 0.035 | 460 | 8.17 |
| 1.8 | 0.001 | 0.213 | 0.002 | 0.005 | 0.003 | 0.010 | 0.009 | 0.233 | 0.005 | 0.007 | 0.006 | 0.066 | 0.006 | 0.003 | 0.058 | 581 | 11.3 |
| 2.0 | 0.001 | 0.261 | 0.004 | 0.006 | 0.004 | 0.014 | 0.017 | 0.302 | 0.007 | 0.005 | 0.005 | 0.065 | 0.006 | 0.003 | 0.101 | 771 | 16.5 |
| 2.2 | 0.001 | 0.259 | 0.005 | 0.006 | 0.004 | 0.016 | 0.021 | 0.326 | 0.008 | 0.004 | 0.004 | 0.087 | 0.004 | 0.003 | 0.164 | 1070 | 24.8 |
| 2.4 | 0.001 | 0.253 | 0.005 | 0.006 | 0.005 | 0.015 | 0.024 | 0.366 | 0.009 | 0.003 | 0.004 | 0.133 | 0.003 | 0.002 | 0.295 | 1470 | 35.7 |
| 2.6 | 0.002 | 0.268 | 0.007 | 0.006 | 0.005 | 0.018 | 0.028 | 0.500 | 0.010 | 0.003 | 0.004 | 0.197 | 0.003 | 0.002 | 0.408 | 1850 | 44.9 |
| 2.8 | 0.003 | 0.209 | 0.005 | 0.005 | 0.004 | 0.020 | 0.021 | 0.558 | 0.007 | 0.003 | 0.005 | 0.252 | 0.003 | 0.003 | 0.401 | 2040 | 48.4 |
| 3.0 | 0.003 | 0.144 | 0.003 | 0.004 | 0.004 | 0.012 | 0.016 | 0.473 | 0.004 | 0.004 | 0.006 | 0.290 | 0.003 | 0.004 | 0.359 | 2050 | 47.4 |
| 3.2 | 0.002 | 0.113 | 0.002 | 0.003 | 0.003 | 0.004 | 0.013 | 0.391 | 0.003 | 0.004 | 0.007 | 0.320 | 0.003 | 0.004 | 0.336 | 1990 | 45 |
| 3.4 | 0.002 | 0.087 | 0.001 | 0.002 | 0.002 | 0.002 | 0.009 | 0.330 | 0.002 | 0.005 | 0.008 | 0.356 | 0.003 | 0.004 | 0.312 | 1930 | 42.6 |
| 3.6 | 0.002 | 0.107 | 0.001 | 0.002 | 0.003 | 0.003 | 0.011 | 0.301 | 0.003 | 0.005 | 0.007 | 0.382 | 0.003 | 0.005 | 0.273 | 1880 | 40.2 |
| 3.8 | 0.002 | 0.120 | 0.001 | 0.003 | 0.003 | 0.003 | 0.012 | 0.228 | 0.003 | 0.005 | 0.008 | 0.431 | 0.003 | 0.007 | 0.237 | 1860 | 38.9 |
| 4.0 | 0.002 | 0.115 | 0.001 | 0.003 | 0.003 | 0.003 | 0.010 | 0.192 | 0.002 | 0.005 | 0.008 | 0.468 | 0.004 | 0.008 | 0.239 | 1900 | 39.5 |
| 4.2 | 0.002 | 0.150 | 0.001 | 0.004 | 0.003 | 0.005 | 0.013 | 0.198 | 0.003 | 0.005 | 0.009 | 0.472 | 0.004 | 0.009 | 0.263 | 1990 | 42.1 |
| 4.4 | 0.003 | 0.188 | 0.002 | 0.005 | 0.004 | 0.005 | 0.018 | 0.194 | 0.003 | 0.006 | 0.010 | 0.505 | 0.005 | 0.011 | 0.310 | 2070 | 44.9 |
| 4.6 | 0.003 | 0.186 | 0.002 | 0.006 | 0.004 | 0.003 | 0.017 | 0.182 | 0.003 | 0.007 | 0.010 | 0.479 | 0.005 | 0.011 | 0.307 | 2080 | 46.1 |
| 4.8 | 0.003 | 0.210 | 0.003 | 0.007 | 0.005 | 0.006 | 0.019 | 0.209 | 0.002 | 0.008 | 0.010 | 0.415 | 0.004 | 0.010 | 0.322 | 2030 | 46 |
| 5.0 | 0.005 | 0.257 | 0.003 | 0.008 | 0.005 | 0.011 | 0.023 | 0.238 | 0.003 | 0.008 | 0.010 | 0.380 | 0.004 | 0.009 | 0.334 | 1940 | 44.2 |
| 5.2 | 0.004 | 0.237 | 0.003 | 0.008 | 0.004 | 0.012 | 0.022 | 0.194 | 0.002 | 0.009 | 0.011 | 0.362 | 0.004 | 0.008 | 0.272 | 1790 | 40.3 |
| 5.4 | 0.004 | 0.198 | 0.003 | 0.006 | 0.003 | 0.011 | 0.017 | 0.139 | 0.002 | 0.011 | 0.011 | 0.371 | 0.006 | 0.008 | 0.208 | 1660 | 37 |
| 5.6 | 0.004 | 0.172 | 0.003 | 0.005 | 0.003 | 0.011 | 0.015 | 0.115 | 0.002 | 0.017 | 0.009 | 0.370 | 0.007 | 0.009 | 0.225 | 1620 | 36.8 |
| 5.8 | 0.003 | 0.172 | 0.004 | 0.006 | 0.002 | 0.013 | 0.016 | 0.143 | 0.001 | 0.030 | 0.007 | 0.341 | 0.008 | 0.009 | 0.276 | 1590 | 37.5 |
| 6.0 | 0.003 | 0.204 | 0.005 | 0.006 | 0.002 | 0.015 | 0.015 | 0.247 | 0.001 | 0.031 | 0.006 | 0.233 | 0.008 | 0.006 | 0.253 | 1470 | 36.2 |
| 6.2 | 0.003 | 0.200 | 0.006 | 0.005 | 0.002 | 0.018 | 0.010 | 0.262 | 0.001 | 0.023 | 0.005 | 0.144 | 0.013 | 0.004 | 0.242 | 1290 | 33.7 |
| 6.4 | 0.004 | 0.155 | 0.006 | 0.005 | 0.002 | 0.029 | 0.005 | 0.147 | 0.001 | 0.015 | 0.005 | 0.110 | 0.025 | 0.005 | 0.256 | 1080 | 30.4 |
| 6.6 | 0.003 | 0.118 | 0.005 | 0.004 | 0.002 | 0.030 | 0.002 | 0.091 | 0.000 | 0.009 | 0.004 | 0.072 | 0.028 | 0.004 | 0.186 | 813 | 24.4 |
| 6.8 | 0.002 | 0.071 | 0.003 | 0.002 | 0.001 | 0.020 | 0.001 | 0.051 | 0.000 | 0.007 | 0.002 | 0.041 | 0.030 | 0.003 | 0.103 | 534 | 16.9 |
| 7.0 | 0.000 | 0.020 | 0.001 | 0.000 | 0.000 | 0.006 | 0.000 | 0.013 | 0.000 | 0.005 | 0.002 | 0.023 | 0.028 | 0.003 | 0.062 | 313 | 10.6 |
| 7.2 | 0.000 | 0.003 | 0.000 | 0.000 | 0.000 | 0.001 | 0.000 | 0.001 | 0.000 | 0.004 | 0.001 | 0.010 | 0.023 | 0.002 | 0.031 | 168 | 6.23 |
| 7.4 | 0.000 | 0.000 | 0.000 | 0.000 | 0.000 | 0.000 | 0.000 | 0.000 | 0.000 | 0.002 | 0.001 | 0.005 | 0.017 | 0.002 | 0.011 | 83.1 | 3.42 |
| 7.6 | 0.000 | 0.000 | 0.000 | 0.000 | 0.000 | 0.000 | 0.000 | 0.000 | 0.000 | 0.001 | 0.001 | 0.002 | 0.011 | 0.001 | 0.003 | 41.3 | 1.94 |
| 7.8 | 0.000 | 0.000 | 0.000 | 0.000 | 0.000 | 0.000 | 0.000 | 0.000 | 0.000 | 0.002 | 0.001 | 0.002 | 0.014 | 0.001 | 0.002 | 25.1 | 1.36 |
| 8.0 | 0.000 | 0.000 | 0.000 | 0.000 | 0.000 | 0.000 | 0.000 | 0.000 | 0.000 | 0.001 | 0.000 | 0.001 | 0.010 | 0.001 | 0.001 | 18.4 | 1.09 |
| 8.2 | 0.000 | 0.000 | 0.000 | 0.000 | 0.000 | 0.000 | 0.000 | 0.000 | 0.000 | 0.002 | 0.000 | 0.000 | 0.010 | 0.001 | 0.001 | 15.2 | 0.97 |
| 8.4 | 0.000 | 0.000 | 0.000 | 0.000 | 0.000 | 0.000 | 0.000 | 0.000 | 0.000 | 0.002 | 0.001 | 0.000 | 0.012 | 0.001 | 0.001 | 13.6 | 0.909 |
| 8.6 | 0.000 | 0.000 | 0.000 | 0.000 | 0.000 | 0.000 | 0.000 | 0.000 | 0.000 | 0.002 | 0.000 | 0.000 | 0.009 | 0.000 | 0.000 | 11.5 | 0.794 |
| 8.8 | 0.000 | 0.000 | 0.000 | 0.000 | 0.000 | 0.000 | 0.000 | 0.000 | 0.000 | 0.002 | 0.000 | 0.000 | 0.009 | 0.000 | 0.000 | 8.61 | 0.606 |
| 9.0 | 0.000 | 0.000 | 0.000 | 0.000 | 0.000 | 0.000 | 0.000 | 0.000 | 0.000 | 0.001 | 0.000 | 0.000 | 0.004 | 0.000 | 0.000 | 4.98 | 0.355 |
| 18.2 | 0.009 | 0.000 | 0.000 | 0.000 | 0.000 | 0.000 | 0.000 | 0.001 | 0.000 | 0.000 | 0.000 | 0.000 | 0.000 | 0.000 | 0.000 | 76.1 | 1.43 |
| 18.4 | 0.127 | 0.000 | 0.000 | 0.003 | 0.001 | 0.000 | 0.003 | 0.009 | 0.001 | 0.000 | 0.000 | 0.000 | 0.000 | 0.000 | 0.000 | 229 | 4.32 |
| 18.6 | 0.451 | 0.001 | 0.001 | 0.011 | 0.003 | 0.000 | 0.015 | 0.029 | 0.006 | 0.001 | 0.001 | 0.001 | 0.000 | 0.000 | 0.000 | 416 | 7.87 |
| 18.8 | 0.498 | 0.001 | 0.002 | 0.012 | 0.003 | 0.001 | 0.021 | 0.025 | 0.007 | 0.001 | 0.001 | 0.002 | 0.000 | 0.000 | 0.000 | 490 | 9.36 |
| 19.0 | 0.345 | 0.001 | 0.001 | 0.008 | 0.002 | 0.003 | 0.021 | 0.009 | 0.005 | 0.001 | 0.001 | 0.002 | 0.000 | 0.000 | 0.000 | 433 | 8.41 |
| 19.2 | 0.273 | 0.002 | 0.001 | 0.006 | 0.002 | 0.008 | 0.019 | 0.004 | 0.004 | 0.001 | 0.001 | 0.001 | 0.000 | 0.000 | 0.000 | 350 | 6.97 |
| 19.4 | 0.234 | 0.002 | 0.001 | 0.007 | 0.001 | 0.015 | 0.011 | 0.005 | 0.002 | 0.001 | 0.001 | 0.001 | 0.000 | 0.000 | 0.000 | 293 | 5.99 |
| 19.6 | 0.213 | 0.002 | 0.001 | 0.007 | 0.001 | 0.019 | 0.005 | 0.007 | 0.001 | 0.000 | 0.001 | 0.001 | 0.000 | 0.000 | 0.000 | 242 | 5.06 |
| 19.8 | 0.149 | 0.001 | 0.001 | 0.005 | 0.001 | 0.016 | 0.002 | 0.006 | 0.000 | 0.000 | 0.000 | 0.000 | 0.000 | 0.000 | 0.000 | 173 | 3.66 |
| 20.0 | 0.059 | 0.001 | 0.001 | 0.002 | 0.000 | 0.007 | 0.001 | 0.002 | 0.000 | 0.000 | 0.000 | 0.000 | 0.000 | 0.000 | 0.000 | 93.8 | 2 |
| 20.2 | 0.010 | 0.000 | 0.000 | 0.000 | 0.000 | 0.001 | 0.000 | 0.000 | 0.000 | 0.000 | 0.000 | 0.000 | 0.000 | 0.000 | 0.000 | 35.5 | 0.762 |
| 20.4 | 0.001 | 0.000 | 0.000 | 0.000 | 0.000 | 0.000 | 0.000 | 0.000 | 0.000 | 0.000 | 0.000 | 0.000 | 0.000 | 0.000 | 0.000 | 8.83 | 0.191 |
| 22.6 | 0.000 | 0.000 | 0.000 | 0.002 | 0.000 | 0.000 | 0.000 | 0.000 | 0.000 | 0.000 | 0.000 | 0.000 | 0.000 | 0.000 | 0.000 | 28.6 | 0.189 |
| 22.8 | 0.000 | 0.000 | 0.000 | 0.066 | 0.000 | 0.000 | 0.000 | 0.000 | 0.000 | 0.000 | 0.000 | 0.000 | 0.000 | 0.000 | 0.000 | 132 | 0.873 |
| 23.0 | 0.003 | 0.000 | 0.000 | 0.671 | 0.000 | 0.000 | 0.000 | 0.000 | 0.000 | 0.000 | 0.000 | 0.000 | 0.000 | 0.000 | 0.000 | 356 | 2.37 |
| 23.2 | 0.010 | 0.001 | 0.000 | 1.857 | 0.000 | 0.000 | 0.000 | 0.000 | 0.000 | 0.000 | 0.000 | 0.000 | 0.000 | 0.000 | 0.000 | 571 | 3.81 |
| 23.4 | 0.011 | 0.000 | 0.000 | 1.695 | 0.000 | 0.000 | 0.000 | 0.000 | 0.000 | 0.000 | 0.000 | 0.000 | 0.000 | 0.000 | 0.000 | 552 | 3.69 |
| 23.6 | 0.004 | 0.000 | 0.000 | 0.545 | 0.000 | 0.000 | 0.000 | 0.000 | 0.000 | 0.000 | 0.000 | 0.000 | 0.000 | 0.000 | 0.000 | 323 | 2.17 |
| 23.8 | 0.001 | 0.000 | 0.000 | 0.059 | 0.000 | 0.000 | 0.000 | 0.000 | 0.000 | 0.000 | 0.000 | 0.000 | 0.000 | 0.000 | 0.000 | 115 | 0.772 |
| 24.0 | 0.000 | 0.000 | 0.000 | 0.002 | 0.000 | 0.000 | 0.000 | 0.000 | 0.000 | 0.000 | 0.000 | 0.000 | 0.000 | 0.000 | 0.000 | 24.5 | 0.166 |

The peaks at 1.5 keV are below. A peak's place in LAK is the energy that has the same share of the electrons above it.

| Phase | Binding energy (eV) | In LAK (eV) | Height (b/eV per atom) | Made of |
| --- | --- | --- | --- | --- |
| F1-1 | 2.9 ± 0.2 | 3.1 | 2060 | Au d 50%, Ag d 28%, Cu d 19% |
| F1-1 | 4.5 ± 0.2 | 4.7 | 2090 | Ag d 49%, Au d 40% |
| F1-1 | 18.8 ± 0.6 | 19.4 | 490 | O s 92% |
| F1-1 | 23.3 ± 0.3 | 23.6 | 598 | Na p 98% |

## NaCuAgAuO2, polymorph F1, ordering F1-19

In r²SCAN, on a 7×6×2 mesh, the Fermi level is at 5.4129 eV. The settings and the last cycles are below, and then, as a sample of VASP's projections, those of the highest filled band of spin up at the first k-point. The atoms are 16 O, 8 Na, 8 Cu, 8 Ag, 8 Au, in that order.

```
ENCUT = 500
ISMEAR = 0
SIGMA = 0.1
ISPIN = 2
METAGGA = R2SCAN
LORBIT = 1
RWIGS = 0.85 1.45 1.32 1.45 1.36

       N       E                     dE             d eps       ncg     rms          rms(c)
DAV:  20    -0.800943315790E+03   -0.73359E-04   -0.72991E-04 93975   0.346E-01    0.912E-02
DAV:  21    -0.800943269102E+03    0.46689E-04   -0.25489E-04 65925   0.231E-01
   1 F= -.80094327E+03 E0= -.80091669E+03  d E =-.531615E-01  mag=     2.7083

band   303 # energy    5.17673655 # occ.  0.99958132
ion      s     py     pz     px    dxy    dyz    dz2    dxz  x2-y2  fy3x2   fxyz   fyz2    fz3   fxz2   fzx2    fx3    tot
    1  0.000  0.000  0.000  0.000  0.000  0.000  0.000  0.000  0.000  0.000  0.000  0.000  0.000  0.000  0.000  0.000  0.000
    2  0.000  0.000  0.000  0.000  0.000  0.000  0.000  0.000  0.000  0.000  0.000  0.000  0.000  0.000  0.000  0.000  0.000
    3  0.000  0.000  0.000  0.000  0.000  0.000  0.000  0.000  0.000  0.000  0.000  0.000  0.000  0.000  0.000  0.000  0.000
    4  0.004  0.087  0.001  0.000  0.000  0.000  0.000  0.000  0.000  0.000  0.000  0.000  0.000  0.000  0.000  0.000  0.093
    5  0.000  0.000  0.000  0.000  0.000  0.000  0.000  0.000  0.000  0.000  0.000  0.000  0.000  0.000  0.000  0.000  0.000
    6  0.000  0.000  0.000  0.000  0.000  0.000  0.000  0.000  0.000  0.000  0.000  0.000  0.000  0.000  0.000  0.000  0.000
    7  0.000  0.000  0.000  0.000  0.000  0.000  0.000  0.000  0.000  0.000  0.000  0.000  0.000  0.000  0.000  0.000  0.000
    8  0.004  0.094  0.001  0.000  0.000  0.000  0.000  0.000  0.000  0.000  0.000  0.000  0.000  0.000  0.000  0.000  0.100
    9  0.000  0.000  0.000  0.000  0.000  0.000  0.000  0.000  0.000  0.000  0.000  0.000  0.000  0.000  0.000  0.000  0.000
   10  0.000  0.000  0.000  0.000  0.000  0.000  0.000  0.000  0.000  0.000  0.000  0.000  0.000  0.000  0.000  0.000  0.000
   11  0.000  0.000  0.000  0.000  0.000  0.000  0.000  0.000  0.000  0.000  0.000  0.000  0.000  0.000  0.000  0.000  0.000
   12  0.004  0.097  0.002  0.000  0.000  0.000  0.000  0.000  0.000  0.000  0.000  0.000  0.000  0.000  0.000  0.000  0.103
   13  0.000  0.000  0.000  0.000  0.000  0.000  0.000  0.000  0.000  0.000  0.000  0.000  0.000  0.000  0.000  0.000  0.000
   14  0.000  0.000  0.000  0.000  0.000  0.000  0.000  0.000  0.000  0.000  0.000  0.000  0.000  0.000  0.000  0.000  0.000
   15  0.000  0.000  0.000  0.000  0.000  0.000  0.000  0.000  0.000  0.000  0.000  0.000  0.000  0.000  0.000  0.000  0.000
   16  0.004  0.090  0.003  0.000  0.000  0.000  0.000  0.000  0.000  0.000  0.000  0.000  0.000  0.000  0.000  0.000  0.098
   17  0.000  0.000  0.000  0.000  0.000  0.000  0.000  0.000  0.000  0.000  0.000  0.000  0.000  0.000  0.000  0.000  0.000
   18  0.000  0.000  0.000  0.018  0.000  0.000  0.000  0.001  0.000  0.000  0.000  0.000  0.000  0.000  0.000  0.000  0.020
   19  0.000  0.000  0.000  0.000  0.000  0.000  0.000  0.000  0.000  0.000  0.000  0.000  0.000  0.000  0.000  0.000  0.000
   20  0.000  0.000  0.000  0.000  0.000  0.000  0.000  0.000  0.000  0.000  0.000  0.000  0.000  0.000  0.000  0.000  0.000
   21  0.000  0.000  0.000  0.000  0.000  0.000  0.000  0.000  0.000  0.000  0.000  0.000  0.000  0.000  0.000  0.000  0.000
   22  0.000  0.000  0.000  0.000  0.000  0.000  0.000  0.000  0.000  0.000  0.000  0.000  0.000  0.000  0.000  0.000  0.000
   23  0.000  0.000  0.000  0.018  0.000  0.000  0.000  0.001  0.000  0.000  0.000  0.000  0.000  0.000  0.000  0.000  0.020
   24  0.000  0.000  0.000  0.000  0.000  0.000  0.000  0.000  0.000  0.000  0.000  0.000  0.000  0.000  0.000  0.000  0.000
   25  0.000  0.000  0.000  0.000  0.000  0.000  0.000  0.000  0.000  0.000  0.000  0.000  0.000  0.000  0.000  0.000  0.000
   26  0.000  0.000  0.000  0.000  0.219  0.000  0.000  0.001  0.000  0.000  0.000  0.000  0.000  0.000  0.000  0.000  0.220
   27  0.000  0.000  0.000  0.000  0.000  0.000  0.000  0.000  0.000  0.000  0.000  0.000  0.000  0.000  0.000  0.000  0.000
   28  0.000  0.000  0.000  0.000  0.000  0.000  0.000  0.000  0.000  0.000  0.000  0.000  0.000  0.000  0.000  0.000  0.000
   29  0.000  0.000  0.000  0.000  0.000  0.000  0.000  0.000  0.000  0.000  0.000  0.000  0.000  0.000  0.000  0.000  0.000
   30  0.000  0.000  0.000  0.000  0.000  0.000  0.000  0.000  0.000  0.000  0.000  0.000  0.000  0.000  0.000  0.000  0.000
   31  0.000  0.000  0.000  0.000  0.000  0.000  0.000  0.000  0.000  0.000  0.000  0.000  0.000  0.000  0.000  0.000  0.000
   32  0.000  0.000  0.000  0.000  0.187  0.000  0.000  0.001  0.000  0.000  0.000  0.000  0.000  0.000  0.000  0.000  0.188
   33  0.000  0.000  0.000  0.000  0.000  0.000  0.000  0.000  0.000  0.000  0.000  0.000  0.000  0.000  0.000  0.000  0.000
   34  0.001  0.000  0.000  0.000  0.000  0.004  0.002  0.000  0.002  0.000  0.000  0.000  0.000  0.000  0.000  0.000  0.010
   35  0.000  0.000  0.000  0.000  0.000  0.000  0.000  0.000  0.000  0.000  0.000  0.000  0.000  0.000  0.000  0.000  0.000
   36  0.000  0.000  0.000  0.000  0.000  0.000  0.000  0.000  0.000  0.000  0.000  0.000  0.000  0.000  0.000  0.000  0.000
   37  0.001  0.000  0.000  0.000  0.000  0.002  0.000  0.000  0.001  0.000  0.000  0.000  0.000  0.000  0.000  0.000  0.005
   38  0.000  0.000  0.000  0.000  0.000  0.000  0.000  0.000  0.000  0.000  0.000  0.000  0.000  0.000  0.000  0.000  0.000
   39  0.002  0.001  0.001  0.000  0.000  0.002  0.004  0.000  0.001  0.000  0.000  0.000  0.000  0.000  0.000  0.000  0.011
   40  0.000  0.000  0.000  0.000  0.000  0.000  0.000  0.000  0.000  0.000  0.000  0.000  0.000  0.000  0.000  0.000  0.000
   41  0.000  0.001  0.000  0.000  0.000  0.003  0.000  0.000  0.002  0.000  0.000  0.000  0.000  0.000  0.000  0.000  0.006
   42  0.000  0.000  0.000  0.001  0.000  0.000  0.000  0.001  0.000  0.000  0.000  0.000  0.000  0.000  0.000  0.000  0.002
   43  0.000  0.000  0.000  0.000  0.000  0.000  0.000  0.000  0.001  0.000  0.000  0.000  0.000  0.000  0.000  0.000  0.001
   44  0.000  0.000  0.000  0.000  0.000  0.000  0.000  0.000  0.001  0.000  0.000  0.000  0.000  0.000  0.000  0.000  0.002
   45  0.000  0.000  0.000  0.001  0.000  0.000  0.000  0.001  0.000  0.000  0.000  0.000  0.000  0.000  0.000  0.000  0.002
   46  0.000  0.000  0.000  0.000  0.000  0.000  0.001  0.000  0.000  0.000  0.000  0.000  0.000  0.000  0.000  0.000  0.001
   47  0.000  0.000  0.000  0.000  0.000  0.000  0.000  0.000  0.000  0.000  0.000  0.000  0.000  0.000  0.000  0.000  0.000
   48  0.000  0.000  0.000  0.000  0.000  0.000  0.000  0.000  0.000  0.000  0.000  0.000  0.000  0.000  0.000  0.000  0.001
tot    0.021  0.371  0.009  0.039  0.406  0.012  0.009  0.005  0.010  0.000  0.000  0.001  0.000  0.001  0.000  0.001  0.886
```

In LAK, on a 7×6×2 mesh, the Fermi level is at 5.7615 eV. The settings and the last cycles are below, and then, as a sample of VASP's projections, those of the highest filled band of spin up at the first k-point. The atoms are 16 O, 8 Na, 8 Cu, 8 Ag, 8 Au, in that order.

```
ENCUT = 500
ISMEAR = 0
SIGMA = 0.1
ISPIN = 2
METAGGA = LAK
LORBIT = 1
RWIGS = 0.85 1.45 1.32 1.45 1.36

       N       E                     dE             d eps       ncg     rms          rms(c)
DAV:  20     0.655595399545E+03    0.70257E-04   -0.21944E-04 67545   0.269E-01    0.343E-02
DAV:  21     0.655595370457E+03   -0.29088E-04   -0.73284E-05 47235   0.980E-02
   1 F= 0.65559537E+03 E0= 0.65561947E+03  d E =-.482074E-01  mag=     2.8357

band   303 # energy    5.49781814 # occ.  0.99990406
ion      s     py     pz     px    dxy    dyz    dz2    dxz  x2-y2  fy3x2   fxyz   fyz2    fz3   fxz2   fzx2    fx3    tot
    1  0.000  0.000  0.000  0.000  0.000  0.000  0.000  0.000  0.000  0.000  0.000  0.000  0.000  0.000  0.000  0.000  0.000
    2  0.000  0.000  0.000  0.000  0.000  0.000  0.000  0.000  0.000  0.000  0.000  0.000  0.000  0.000  0.000  0.000  0.000
    3  0.000  0.000  0.000  0.000  0.000  0.000  0.000  0.000  0.000  0.000  0.000  0.000  0.000  0.000  0.000  0.000  0.000
    4  0.004  0.089  0.001  0.000  0.000  0.000  0.000  0.000  0.000  0.000  0.000  0.000  0.000  0.000  0.000  0.000  0.094
    5  0.000  0.000  0.000  0.000  0.000  0.000  0.000  0.000  0.000  0.000  0.000  0.000  0.000  0.000  0.000  0.000  0.000
    6  0.000  0.000  0.000  0.000  0.000  0.000  0.000  0.000  0.000  0.000  0.000  0.000  0.000  0.000  0.000  0.000  0.000
    7  0.000  0.000  0.000  0.000  0.000  0.000  0.000  0.000  0.000  0.000  0.000  0.000  0.000  0.000  0.000  0.000  0.000
    8  0.004  0.094  0.001  0.000  0.000  0.000  0.000  0.000  0.000  0.000  0.000  0.000  0.000  0.000  0.000  0.000  0.100
    9  0.000  0.000  0.000  0.000  0.000  0.000  0.000  0.000  0.000  0.000  0.000  0.000  0.000  0.000  0.000  0.000  0.000
   10  0.000  0.000  0.000  0.000  0.000  0.000  0.000  0.000  0.000  0.000  0.000  0.000  0.000  0.000  0.000  0.000  0.000
   11  0.000  0.000  0.000  0.000  0.000  0.000  0.000  0.000  0.000  0.000  0.000  0.000  0.000  0.000  0.000  0.000  0.000
   12  0.004  0.098  0.002  0.000  0.000  0.000  0.000  0.000  0.000  0.000  0.000  0.000  0.000  0.000  0.000  0.000  0.104
   13  0.000  0.000  0.000  0.000  0.000  0.000  0.000  0.000  0.000  0.000  0.000  0.000  0.000  0.000  0.000  0.000  0.000
   14  0.000  0.000  0.000  0.000  0.000  0.000  0.000  0.000  0.000  0.000  0.000  0.000  0.000  0.000  0.000  0.000  0.000
   15  0.000  0.000  0.000  0.000  0.000  0.000  0.000  0.000  0.000  0.000  0.000  0.000  0.000  0.000  0.000  0.000  0.000
   16  0.004  0.093  0.003  0.000  0.000  0.000  0.000  0.000  0.000  0.000  0.000  0.000  0.000  0.000  0.000  0.000  0.100
   17  0.000  0.000  0.000  0.000  0.000  0.000  0.000  0.000  0.000  0.000  0.000  0.000  0.000  0.000  0.000  0.000  0.000
   18  0.000  0.000  0.000  0.018  0.000  0.000  0.000  0.001  0.000  0.000  0.000  0.000  0.000  0.000  0.000  0.000  0.021
   19  0.000  0.000  0.000  0.000  0.000  0.000  0.000  0.000  0.000  0.000  0.000  0.000  0.000  0.000  0.000  0.000  0.000
   20  0.000  0.000  0.000  0.000  0.000  0.000  0.000  0.000  0.000  0.000  0.000  0.000  0.000  0.000  0.000  0.000  0.000
   21  0.000  0.000  0.000  0.000  0.000  0.000  0.000  0.000  0.000  0.000  0.000  0.000  0.000  0.000  0.000  0.000  0.000
   22  0.000  0.000  0.000  0.000  0.000  0.000  0.000  0.000  0.000  0.000  0.000  0.000  0.000  0.000  0.000  0.000  0.000
   23  0.000  0.000  0.000  0.018  0.000  0.000  0.000  0.001  0.000  0.000  0.000  0.000  0.000  0.000  0.000  0.000  0.021
   24  0.000  0.000  0.000  0.000  0.000  0.000  0.000  0.000  0.000  0.000  0.000  0.000  0.000  0.000  0.000  0.000  0.000
   25  0.000  0.000  0.000  0.000  0.000  0.000  0.000  0.000  0.000  0.000  0.000  0.000  0.000  0.000  0.000  0.000  0.000
   26  0.000  0.000  0.000  0.000  0.219  0.000  0.000  0.001  0.000  0.000  0.000  0.000  0.000  0.000  0.000  0.000  0.220
   27  0.000  0.000  0.000  0.000  0.000  0.000  0.000  0.000  0.000  0.000  0.000  0.000  0.000  0.000  0.000  0.000  0.000
   28  0.000  0.000  0.000  0.000  0.000  0.000  0.000  0.000  0.000  0.000  0.000  0.000  0.000  0.000  0.000  0.000  0.000
   29  0.000  0.000  0.000  0.000  0.000  0.000  0.000  0.000  0.000  0.000  0.000  0.000  0.000  0.000  0.000  0.000  0.000
   30  0.000  0.000  0.000  0.000  0.000  0.000  0.000  0.000  0.000  0.000  0.000  0.000  0.000  0.000  0.000  0.000  0.000
   31  0.000  0.000  0.000  0.000  0.000  0.000  0.000  0.000  0.000  0.000  0.000  0.000  0.000  0.000  0.000  0.000  0.000
   32  0.000  0.000  0.000  0.000  0.182  0.000  0.000  0.001  0.000  0.000  0.000  0.000  0.000  0.000  0.000  0.000  0.183
   33  0.000  0.000  0.000  0.000  0.000  0.000  0.000  0.000  0.000  0.000  0.000  0.000  0.000  0.000  0.000  0.000  0.000
   34  0.001  0.000  0.000  0.000  0.000  0.003  0.002  0.000  0.002  0.000  0.000  0.000  0.000  0.000  0.000  0.000  0.009
   35  0.000  0.000  0.000  0.000  0.000  0.000  0.000  0.000  0.000  0.000  0.000  0.000  0.000  0.000  0.000  0.000  0.000
   36  0.000  0.000  0.000  0.000  0.000  0.000  0.000  0.000  0.000  0.000  0.000  0.000  0.000  0.000  0.000  0.000  0.000
   37  0.001  0.000  0.000  0.000  0.000  0.002  0.000  0.000  0.001  0.000  0.000  0.000  0.000  0.000  0.000  0.000  0.004
   38  0.000  0.000  0.000  0.000  0.000  0.000  0.000  0.000  0.000  0.000  0.000  0.000  0.000  0.000  0.000  0.000  0.000
   39  0.001  0.001  0.001  0.000  0.000  0.002  0.004  0.000  0.001  0.000  0.000  0.000  0.000  0.000  0.000  0.000  0.010
   40  0.000  0.000  0.000  0.000  0.000  0.000  0.000  0.000  0.000  0.000  0.000  0.000  0.000  0.000  0.000  0.000  0.000
   41  0.000  0.001  0.000  0.000  0.000  0.003  0.000  0.000  0.002  0.000  0.000  0.000  0.000  0.000  0.000  0.000  0.006
   42  0.000  0.000  0.000  0.001  0.000  0.000  0.000  0.001  0.000  0.000  0.000  0.000  0.000  0.000  0.000  0.000  0.001
   43  0.000  0.000  0.000  0.000  0.000  0.000  0.000  0.000  0.001  0.000  0.000  0.000  0.000  0.000  0.000  0.000  0.001
   44  0.000  0.000  0.000  0.000  0.000  0.000  0.000  0.000  0.001  0.000  0.000  0.000  0.000  0.000  0.000  0.000  0.001
   45  0.000  0.000  0.000  0.001  0.000  0.000  0.000  0.001  0.000  0.000  0.000  0.000  0.000  0.000  0.000  0.000  0.001
   46  0.000  0.000  0.000  0.000  0.000  0.000  0.000  0.000  0.000  0.000  0.000  0.000  0.000  0.000  0.000  0.000  0.001
   47  0.000  0.000  0.000  0.000  0.000  0.000  0.000  0.000  0.000  0.000  0.000  0.000  0.000  0.000  0.000  0.000  0.000
   48  0.000  0.000  0.000  0.000  0.000  0.000  0.000  0.000  0.000  0.000  0.000  0.000  0.000  0.000  0.000  0.000  0.001
tot    0.019  0.377  0.009  0.041  0.402  0.011  0.007  0.005  0.008  0.000  0.000  0.001  0.000  0.001  0.000  0.001  0.883
```
